# Carrier masses: HgXe2F6, polymorph S7

The nominal charges in HgXe2F6 are Hg +2, Xe +2 and F -1.

Band edges (VASP, r²SCAN without spin–orbit coupling; interpolated by BoltzTraP2)
| State | Share that it stands for at 300 K | k-points | Valence top (eV) | Conduction bottom (eV) | Gap (eV) | Fit's miss at held-out points (meV) |
| --- | --- | --- | --- | --- | --- | --- |
| S7 | 1.00 | 104 | −0.737 | 0.882 | 1.619 | 6.0 |

Effective masses at 300 K and a net doping of 10¹⁷ per cm³, in mₑ (BoltzTraP2; the conductivity mass is the harmonic mean of three perpendicular axes; k and [u v w], a lattice direction within 8°, refer to the cell that was run, which may be oblique and unlike the conventional one, and directions in round brackets are Cartesian in its frame; ± is the largest change with a tenth of the k-points left out)
| State | Carriers | Edge's character in the run that relaxed the cell | Edge at k | Valleys there, with spin | Band's width (eV) | Conductivity mass | Lightest | Heaviest | Density-of-states mass |
| --- | --- | --- | --- | --- | --- | --- | --- | --- | --- |
| S7 | holes | Xe p 60%, F p 40% | (0, 0, 0) | 2 | 0.26 | 4.19 ± 0.02 | 2.0 along [1 0 0] | over 30 along [0 0 1] | 1.8 |
| S7 | electrons | Hg s 42%, F p 27%, Hg d 17%, F s 12% | (0, 0, 0.5) | 2 | 1.78 | 0.754 ± 0.002 | 0.44 along [1 0 0] | over 30 along [0 0 1] | 0.51 |

The undoped crystal, with the gap for atoms at rest widened by 2.99 eV, as the dielectric-dependent hybrid of r²SCAN widens it
| State | T (K) | Gap (eV) | N_c (per cm³) | N_v (per cm³) | Carriers of each kind (per cm³) |
| --- | --- | --- | --- | --- | --- |
| S7 | 300 | 4.61 | 9.0×10¹⁸ | 6.0×10¹⁹ | 4.3×10⁻²⁰ |
| S7 | 600 | 4.61 | 1.9×10¹⁹ | 2.5×10²⁰ | 2.9 |
| S7 | 900 | 4.61 | 2.8×10¹⁹ | 6.2×10²⁰ | 1.6×10⁷ |

The doped crystal at 300 K with one time between collisions (none for a conductivity mass over 3, and no Hall factor across an axis with such a mass)
| State | Carriers | Hall factor at 10¹⁷, for a field along the lightest, middle and heaviest axes |
| --- | --- | --- |
| S7 | electrons | none, none, 1.00 |

No mobility from the Boltzmann equation
For holes: The holes' conductivity mass is over 3 electron masses, so they would go only about an atomic spacing between collisions, and band transport doesn't describe them.
For electrons: It would need the static permittivity and the elastic constants of this cell from DFT.

Wall time and hardware
VASP, r²SCAN, the density and the bands at 104 k-points, with their fit; 54 atoms; 5133 s on 60 CPUs (AMD EPYC)
BoltzTraP2, four fits of the bands with their transport sums; 54 atoms; 64 s on 4 CPUs (AMD EPYC)
BoltzTraP2, one fit with the sums for the Hall factor; 54 atoms; 29 s on 16 CPUs (AMD EPYC)
